# Self-consistent phonons for S6: KLuBr4

Its self-consistent runs, the preliminary ones and those for corrections included. Energies and band edges depend on the cutoff and k-points, and different programs and functionals share no zero. A gap that is reported also takes in k-points off these meshes
| Program | Functional | Cutoff (eV) | Cell | Å³/atom | k-points | Energy (eV) | Band edges on its mesh (eV) | Pressure (GPa) | Largest force (eV/Å) |
| --- | --- | --- | --- | --- | --- | --- | --- | --- | --- |
| Our DFT code | r2scan+rvv10 | 500 | K4Lu4Br16 | 33.870 | 7 | −109843.30027 | 2.1944 6.8197 | −0.190 | 0.0485 |
| Our DFT code | r2scan+rvv10 | 500 | K4Lu4Br16 | 33.689 | 7 | −109843.30331 | 2.2448 6.8737 | 0.000 | 0.0029 |
| Our DFT code | r2scan+rvv10 | 500 | K4Lu4Br16 | 33.689 | 21 | −109843.30368 | 2.2340 6.8842 | −0.000 | 0.0028 |
| Our DFT code | r2scan+rvv10 | 500 | K4Lu4Br16 | 33.689 | 4 | −109843.30143 | 2.2274 6.9413 | 0.002 | 0.0035 |
| Our DFT code | r2scan+rvv10 | 500 | K8Lu8Br32 | 34.596 | 2 | −219684.36094 | 2.3266 6.6054 | −0.302 | 1.1777 |
| Our DFT code | r2scan+rvv10 | 500 | K8Lu8Br32 | 34.596 | 2 | −219684.86125 | 2.2378 6.6179 | −0.611 | 1.2903 |
| Our DFT code | r2scan+rvv10 | 500 | K8Lu8Br32 | 34.596 | 2 | −219684.62184 | 2.3448 6.6566 | −0.024 | 1.4413 |
| Our DFT code | r2scan+rvv10 | 500 | K8Lu8Br32 | 34.596 | 2 | −219684.73721 | 2.2053 6.6901 | −0.404 | 1.4162 |
| Our DFT code | r2scan+rvv10 | 500 | K8Lu8Br32 | 34.596 | 2 | −219684.41217 | 2.2921 6.6714 | −0.061 | 1.7260 |
| Our DFT code | r2scan+rvv10 | 500 | K8Lu8Br32 | 34.596 | 2 | −219684.73764 | 2.2135 6.6587 | −0.424 | 1.3533 |
| Our DFT code | r2scan+rvv10 | 500 | K8Lu8Br32 | 34.596 | 2 | −219684.44481 | 2.2734 6.5667 | 0.116 | 1.5698 |
| Our DFT code | r2scan+rvv10 | 500 | K8Lu8Br32 | 34.596 | 2 | −219684.86707 | 2.1683 6.6161 | −0.379 | 1.5595 |
| Our DFT code | r2scan+rvv10 | 500 | K8Lu8Br32 | 34.596 | 2 | −219684.81409 | 2.3468 6.5720 | 0.203 | 1.5019 |
| Our DFT code | r2scan+rvv10 | 500 | K8Lu8Br32 | 34.596 | 2 | −219685.15386 | 2.1396 6.6280 | −0.130 | 1.2392 |
| Our DFT code | r2scan+rvv10 | 500 | K8Lu8Br32 | 34.596 | 2 | −219684.84970 | 2.2083 6.6464 | −0.123 | 1.4497 |
| Our DFT code | r2scan+rvv10 | 500 | K8Lu8Br32 | 34.596 | 2 | −219684.17904 | 2.1679 6.6213 | −0.166 | 1.7436 |
| Our DFT code | r2scan+rvv10 | 500 | K8Lu8Br32 | 34.596 | 2 | −219684.62047 | 2.1648 6.6852 | −0.112 | 1.2953 |
| Our DFT code | r2scan+rvv10 | 500 | K8Lu8Br32 | 34.596 | 2 | −219684.52053 | 2.1255 6.6449 | 0.211 | 1.9434 |
